# Phonons of NaAu2 in DFT: Na4Tl2Zn12Ag3Hg3Au36

Calculated with VASP (r²SCAN+rVV10) and phonopy.

## The displacements

| Run | Atom | Displacement (Å) | Energy above the undisplaced cell (meV) | Restoring force over displacement (eV/Å²) | Electronic steps |
| --- | --- | --- | --- | --- | --- |
| 1 | Na 1 | 0.0000 0.0141 0.0141 | 0.38 | 1.752 | 12 |
| 2 | Au 17 | 0.0141 0.0141 0.0000 | 2.35 | 11.791 | 9 |
| 3 | Na 1 | 0.0000 −0.0141 −0.0141 | 0.38 | 1.751 | 10 |
| 4 | Au 17 | −0.0141 −0.0141 0.0000 | 2.34 | 11.795 | 9 |

## The run that the report quotes

```
DAV:   3    -0.165161293813E+04    0.10053E-01   -0.34828E-01 13992   0.224E+00    0.139E+00
DAV:   4    -0.165159365006E+04    0.19288E-01   -0.81140E-02 12688   0.149E+00    0.341E-01
DAV:   5    -0.165159467327E+04   -0.10232E-02   -0.55854E-03 14880   0.400E-01    0.124E-01
DAV:   6    -0.165159460963E+04    0.63639E-04   -0.30691E-04 12704   0.106E-01    0.621E-02
DAV:   7    -0.165159458450E+04    0.25134E-04   -0.52522E-05 12056   0.425E-02    0.117E-02
DAV:   8    -0.165159458728E+04   -0.27808E-05   -0.64607E-06  6872   0.178E-02    0.585E-03
DAV:   9    -0.165159458653E+04    0.75140E-06   -0.26330E-06  5296   0.105E-02
   1 F= -.16515946E+04 E0= -.16515791E+04  d E =-.310068E-01
```

```
  FREE ENERGIE OF THE ION-ELECTRON SYSTEM (eV)
  ---------------------------------------------------
  free  energy   TOTEN  =     -1651.59458653 eV

  energy  without entropy=    -1651.56357972  energy(sigma->0) =    -1651.57908312
 POSITION                                       TOTAL-FORCE (eV/Angst)
 -----------------------------------------------------------------------------------
      1.95021      1.95021      1.95021        -0.000019     -0.000019     -0.002219
      1.95021      5.85062      5.85062         0.001647     -0.002374     -0.001861
      5.85062      1.95021      5.85062        -0.002374      0.001647     -0.001861
      5.85062      5.85062      9.75104         0.000073      0.000073     -0.000048
      5.85062      5.85062      1.95021        -0.000556     -0.000556      0.000459
      5.85062      9.75104      5.85062        -0.000611     -0.000142      0.000072
      9.75104      5.85062      5.85062        -0.000142     -0.000611      0.000072
      9.75104      9.75104      9.75104        -0.000043     -0.000043      0.000469
      0.00000      0.00000      0.00000         0.000071      0.000071     -0.000060
      0.00000      3.90042      3.90042        -0.002478      0.001738     -0.001919
      3.90042      0.00000      3.90042         0.001738     -0.002478     -0.001919
      3.90042      3.90042      7.80083        -0.000017     -0.000017     -0.002085
      3.90042      3.90042      0.00000        -0.000044     -0.000044      0.000452
      3.90042      7.80083      3.90042        -0.000156     -0.000601      0.000070
      7.80083      3.90042      3.90042        -0.000601     -0.000156      0.000070
      7.80083      7.80083      7.80083        -0.000550     -0.000550      0.000483
      2.91117      2.91117      4.87552         0.166806      0.166806     -0.103641
      2.92531      6.82573      8.77594        -0.000384      0.000091     -0.000379
      6.82573      2.92531      8.77594         0.000091     -0.000384     -0.000379
      6.82573      6.82573     12.67635         0.000484      0.000484      0.000026
      6.82573      6.82573      4.87552         0.001535      0.001535      0.002652
      6.82573     10.72614      8.77594        -0.000040      0.000877      0.001011
     10.72614      6.82573      8.77594         0.000877     -0.000040      0.001011
     10.72614     10.72614     12.67635         0.000164      0.000164      0.000344
      4.87552      2.92531      2.92531        -0.030076      0.004312      0.031134
      4.87552      6.82573      6.82573        -0.000418     -0.001665     -0.000841
      8.77594      2.92531      6.82573        -0.000237      0.000172      0.000033
      8.77594      6.82573     10.72614         0.000595     -0.000673     -0.000003
      8.77594      6.82573      2.92531        -0.000538     -0.001707     -0.000763
      8.77594     10.72614      6.82573        -0.031125      0.004682      0.032505
     12.67635      6.82573      6.82573         0.000510     -0.000634     -0.000039
     12.67635     10.72614     10.72614        -0.000117      0.000239      0.000011
      2.92531      4.87552      2.92531         0.004312     -0.030076      0.031134
      2.92531      8.77594      6.82573         0.000172     -0.000237      0.000033
      6.82573      4.87552      6.82573        -0.001665     -0.000418     -0.000841
      6.82573      8.77594     10.72614        -0.000673      0.000595     -0.000003
      6.82573      8.77594      2.92531        -0.001707     -0.000538     -0.000763
      6.82573     12.67635      6.82573        -0.000634      0.000510     -0.000039
     10.72614      8.77594      6.82573         0.004682     -0.031125      0.032505
     10.72614     12.67635     10.72614         0.000239     -0.000117      0.000011
      4.87552      4.87552      4.87552        -0.051867     -0.051867     -0.007819
      4.87552      8.77594      8.77594         0.000459      0.000208      0.000151
      8.77594      4.87552      8.77594         0.000208      0.000459      0.000151
      8.77594      8.77594     12.67635        -0.000385     -0.000385      0.000146
      8.77594      8.77594      4.87552        -0.057454     -0.057454     -0.007829
      8.77594     12.67635      8.77594         0.000359      0.000168      0.000078
     12.67635      8.77594      8.77594         0.000168      0.000359      0.000078
     12.67635     12.67635     12.67635        -0.000278     -0.000278      0.000149
 -----------------------------------------------------------------------------------
    total drift:                                0.000059      0.000059     -0.000021
```

## Frequencies at the wave vectors that the supercell holds, in THz

(0.500, 0.000, 0.000): 1.01 1.01 1.67 2.05 2.05 2.50 2.50 2.60 3.72 3.72 3.82 3.99 3.99 4.32 4.93 4.93 5.01 5.87

(0.500, 0.500, 0.000): 1.21 1.21 2.19 2.19 2.22 2.22 2.70 2.70 3.50 3.50 3.68 3.68 4.40 4.40 5.01 5.01 5.28 5.28

Further known sources of error: the mesh of k-points or wave vectors.
